# The study of a defect in HSE06 for S6: K2Tl2Ag2Sn9Au3Cl27

Its self-consistent runs, the preliminary ones and those for corrections included. Energies and band edges depend on the program, functional, cutoff and k-points. A gap that is reported also takes in k-points off these meshes. Identical rows are listed once. VASP's pressures are less well converged than its energies
| Program | Functional | Cutoff (eV) | Cell | Å³/atom | k-points | Energy (eV) | Band edges on its mesh (eV) | Pressure (GPa) | Largest force (eV/Å) |
| --- | --- | --- | --- | --- | --- | --- | --- | --- | --- |
| Our DFT code | r2scan+rvv10 | 500 | K2Tl2Ag2Au3Sn9Cl27 | 28.927 | 7 | −164297.02810 | 3.6815 6.0158 | −0.018 | 0.0423 |
| Our DFT code | r2scan+rvv10 | 500 | K2Tl2Ag2Au3Sn9Cl27 | 28.993 | 7 | −164297.03400 | 3.6487 5.9998 | −0.000 | 0.0006 |
| Our DFT code | r2scan+rvv10 | 500 | K2Tl2Ag2Au3Sn9Cl27 | 28.993 | 19 | −164297.03403 | 3.6331 5.9818 | −0.000 | 0.0007 |
| Our DFT code | r2scan (the frozen core as stored) | 500 | K2Tl2Ag2Au3Sn9Cl27 | 28.993 | 7 | −164353.17119 | 3.6580 6.0182 | 0.762 | 0.0481 |
| Our DFT code | r2scan (the frozen core as stored) | 500 | K2Tl2Ag2Au3Sn9Cl27 | 28.993 | 19 | −164353.17122 | 3.6426 6.0008 | 0.762 | 0.0480 |
| Our DFT code | r2scan (the frozen core as stored) | 500 | K2Tl2Ag2Au3Sn9Cl27 | 28.993 | 19 | −164353.17122 | 3.6426 6.0008 |  |  |
| Our DFT code | hse06 (the frozen core as stored) | 500 | K2Tl2Ag2Au3Sn9Cl27 | 28.993 | 3 | −164079.54930 | 3.3445 6.3383 |  |  |
| Our DFT code | r2scan (the frozen core as stored) | 500 | K2Tl2Ag2Au3Sn9Cl27 | 28.993 | 10 | −164353.17111 | 3.6595 6.0068 | 0.762 | 0.0480 |
| VASP | r2scan | 330 | K2Tl2Ag2Au3Sn9Cl27 | 28.993 | 10 | −747.83979 |  | 0.581 | 0.0668 |
| VASP | r2scan+rvv10 | 330 | K2Tl2Ag2Au3Sn9Cl27 | 28.993 | 10 | −735.46319 |  | −0.121 | 0.0380 |
| Our DFT code | r2scan | 500 | K2Tl2Ag2Au3Sn9Cl27 | 28.993 | 7 | −164353.23404 | 3.6626 6.0240 | 0.772 | 0.0457 |
| Our DFT code | r2scan | 500 | K2Tl2Ag2Au3Sn9Cl27 | 28.993 | 19 | −164353.23407 | 3.6472 6.0066 | 0.772 | 0.0457 |
| Our DFT code | r2scan | 500 | K2Tl2Ag2Au3Sn9Cl27 | 28.993 | 7 | −164353.23404 | 3.6626 6.0240 |  |  |
| Our DFT code | r2scan | 500 | K2Tl2Ag2Au3Sn9Cl27 | 28.993 | 10 | −164353.23397 | 3.6640 6.0126 |  |  |

Its other runs
| Program | Run | Functional | Cutoff or basis | Atoms | k-mesh | Charge | Energy (eV) | Levels round the gap (eV) |
| --- | --- | --- | --- | --- | --- | --- | --- | --- |
| VASP | supercell | pbesol | 300 eV | 90 | one point |  | −318.22045 | 0.850 0.917 2.953 2.958 |
| VASP | supercell | pbesol | 300 eV | 89 | one point | +1 | −316.32705 | 0.783 0.854 2.656 2.869 |
| VASP | supercell | pbesol | 300 eV | 89 | one point | +1 | −316.09913 | 0.794 0.861 2.502 2.860 |
| VASP | supercell | pbesol | 300 eV | 89 | one point | +1 | −316.47711 | 0.791 0.854 2.867 2.922 |
| VASP | supercell | pbesol | 300 eV | 89 | one point | -1 | −311.96724 | 0.984 1.530 2.901 2.930 |
| VASP | supercell | pbesol | 300 eV | 89 | one point | -1 | −312.19385 | 0.974 1.409 2.871 2.922 |
| VASP | supercell | pbesol | 300 eV | 89 | one point | -1 | −312.22750 | 1.004 1.429 2.848 2.930 |
| VASP | supercell | pbesol | 300 eV | 89 | one point | +1 | −316.47391 | 0.779 0.847 2.889 2.934 |
| VASP | supercell | pbesol | 300 eV | 89 | one point |  | −313.82858 | 0.842 2.425 2.900 2.957; 0.811 0.861 2.546 2.905 |
| VASP | supercell | pbesol | 300 eV | 89 | one point |  | −313.80519 | 0.960 1.553 2.864 2.929; 0.749 0.989 1.774 2.871 |
| VASP | supercell | pbesol | 300 eV | 89 | one point |  | −313.82543 | 0.839 2.444 2.892 2.952; 0.813 0.858 2.563 2.897 |
| VASP | supercell | r2scan+rvv10 | 330 eV | 90 | one point |  | −1470.97407 | 1.265 1.294 3.725 3.751 |
| VASP | supercell | r2scan+rvv10 | 330 eV | 89 | one point | +1 | −1465.38850 | 1.192 1.239 3.660 3.705 |
| VASP | supercell | r2scan+rvv10 | 330 eV | 89 | one point | -1 | −1459.93392 | 1.437 1.883 3.597 3.702 |
| VASP | supercell | r2scan+rvv10 | 330 eV | 89 | one point |  | −1462.02165 | 1.235 3.004 3.669 3.737; 1.206 1.282 3.303 3.679 |
| VASP | supercell distorted for a carrier | pbesol | 300 eV | 89 | one point | +1 | −316.06312 | 0.798 0.857 2.155 2.902 |
| VASP | supercell distorted for a carrier | pbesol | 300 eV | 89 | one point | +1 | −316.10056 | 0.797 0.864 2.126 2.933 |
| VASP | supercell distorted for a carrier | r2scan+rvv10 | 330 eV | 89 | one point | +1 | −1464.78847 | 1.207 1.280 2.574 3.699 |
| VASP | supercell | pbesol | 300 eV | 89 | one point | +1 | −316.49190 | 0.794 0.852 2.876 2.916 |
| VASP | supercell | pbesol | 300 eV | 90 | one point |  | −318.22835 | 0.859 0.932 2.946 2.975 |
| VASP | supercell | hse06 | 330 eV | 89 | one point | +1 | −357.30178 | 0.894 0.936 3.928 3.970 |
| VASP | supercell | hse06 | 330 eV | 90 | one point |  | −359.11156 | 0.962 0.980 3.993 4.016 |
| VASP | supercell | hse06 | 330 eV | 89 | one point | -1 | −351.49572 | 1.151 1.703 3.864 3.965 |
